# Searches of neighbouring compositions: CoRe6Au

DFT here is VASP in r²SCAN+rVV10. “The potential” is a learned interatomic potential.

Re6Au, as DFT relaxed it:
P-3m1; a 2.765, b 2.765, c 31.629, α 90.0, β 90.0, γ 120.0
Re 2d 0.667 0.333 0.884
Re 2d 0.333 0.667 0.818
Re 2d 0.667 0.333 0.745
Re 2d 0.333 0.667 0.677
Re 2d 0.667 0.333 0.605
Re 2d 0.333 0.667 0.536
Au 2d 0.667 0.333 0.040
Re has 12 neighbours at 2.63–2.88 Å; Au has 12 neighbours at 2.76–2.98 Å.

The relaxation of Re6Au on the coarser k-mesh, printed by the script:
step   energy/eV  volume/Å³  force/(eV/Å)  pressure/GPa  cycles
   1  -744.53092    209.656        0.3577        -1.149      33
   2  -744.55244    209.268        0.0281         0.135      18
   3  -744.55317    209.371        0.0206         0.026      18
   4  -744.55331    209.394        0.0061         0.006      19

VASP's OSZICAR for Re6Au, on the final 14×14×1 k-mesh:
       N       E                     dE             d eps       ncg     rms          rms(c)
DAV:   1    -0.943184353667E+03   -0.94318E+03   -0.48190E+02  9664   0.132E+02    0.289E+02
DAV:   2    -0.120677870832E+04   -0.26359E+03   -0.54550E+03  9912   0.959E+01    0.135E+03
DAV:   3    -0.134942878873E+04   -0.14265E+03   -0.14397E+03 10008   0.122E+02    0.361E+02
DAV:   4    -0.695735949852E+03    0.65369E+03   -0.14521E+03  9336   0.720E+01    0.437E+02
DAV:   5    -0.738072797671E+03   -0.42337E+02   -0.49672E+02 10248   0.671E+01    0.114E+02
DAV:   6    -0.751370545683E+03   -0.13298E+02   -0.14667E+02 10392   0.398E+01    0.951E+01
DAV:   7    -0.746959531020E+03    0.44110E+01   -0.41967E+01  9560   0.229E+01    0.103E+02
DAV:   8    -0.745094853983E+03    0.18647E+01   -0.16218E+01  9344   0.129E+01    0.104E+02
DAV:   9    -0.745717173622E+03   -0.62232E+00   -0.41534E+00  9688   0.659E+00    0.112E+02
DAV:  10    -0.750162099156E+03   -0.44449E+01   -0.89755E+00  9536   0.861E+00    0.108E+02
DAV:  11    -0.745985627341E+03    0.41765E+01   -0.78635E+00  9936   0.817E+00    0.105E+02
DAV:  12    -0.746200798657E+03   -0.21517E+00   -0.25867E+00  8792   0.633E+00    0.958E+01
DAV:  13    -0.746002734556E+03    0.19806E+00   -0.99727E-01 10256   0.482E+00    0.895E+01
DAV:  14    -0.745395649709E+03    0.60708E+00   -0.11925E+00  9288   0.435E+00    0.833E+01
DAV:  15    -0.745160234533E+03    0.23542E+00   -0.12685E+00  9448   0.421E+00    0.773E+01
DAV:  16    -0.745029228528E+03    0.13101E+00   -0.29224E-01  8608   0.205E+00    0.732E+01
DAV:  17    -0.744874638850E+03    0.15459E+00   -0.45371E-01  9288   0.244E+00    0.706E+01
DAV:  18    -0.744842565853E+03    0.32073E-01   -0.24805E-01  9520   0.213E+00    0.667E+01
DAV:  19    -0.744541180136E+03    0.30139E+00   -0.70689E-01  9648   0.278E+00    0.638E+01
DAV:  20    -0.744573847667E+03   -0.32668E-01   -0.19881E-01  9320   0.163E+00    0.650E+01
DAV:  21    -0.744557774673E+03    0.16073E-01   -0.48793E-02  9392   0.102E+00    0.652E+01
DAV:  22    -0.744566531920E+03   -0.87572E-02   -0.10246E-01  9480   0.187E+00    0.660E+01
DAV:  23    -0.744566593642E+03   -0.61722E-04   -0.22289E-02  9392   0.522E-01    0.658E+01
DAV:  24    -0.744564941405E+03    0.16522E-02   -0.34991E-03  9800   0.256E-01    0.655E+01
DAV:  25    -0.744564670796E+03    0.27061E-03   -0.16963E-03  9160   0.164E-01    0.656E+01
DAV:  26    -0.744561876405E+03    0.27944E-02   -0.23267E-03  8120   0.175E-01    0.654E+01
DAV:  27    -0.744562660886E+03   -0.78448E-03   -0.25446E-04 10480   0.791E-02    0.654E+01
DAV:  28    -0.744562890015E+03   -0.22913E-03   -0.84118E-04  7992   0.120E-01    0.654E+01
DAV:  29    -0.744562666148E+03    0.22387E-03   -0.25178E-03  8552   0.208E-01    0.649E+01
DAV:  30    -0.744558444226E+03    0.42219E-02   -0.11317E-02  8544   0.409E-01    0.647E+01
DAV:  31    -0.744570936162E+03   -0.12492E-01   -0.10845E-02  8584   0.464E-01    0.645E+01
DAV:  32    -0.744567787587E+03    0.31486E-02   -0.19866E-03  8640   0.239E-01    0.647E+01
DAV:  33    -0.744571560952E+03   -0.37734E-02   -0.10125E-03  9584   0.155E-01    0.647E+01
DAV:  34    -0.744571890570E+03   -0.32962E-03   -0.29941E-03  8584   0.230E-01    0.651E+01
DAV:  35    -0.744579199537E+03   -0.73090E-02   -0.34676E-03  9024   0.230E-01    0.654E+01
DAV:  36    -0.744577332876E+03    0.18667E-02   -0.37948E-04  9672   0.871E-02    0.654E+01
DAV:  37    -0.744575898294E+03    0.14346E-02   -0.16889E-04  8704   0.518E-02    0.654E+01
DAV:  38    -0.744577863486E+03   -0.19652E-02   -0.68772E-04  8584   0.132E-01    0.650E+01
DAV:  39    -0.744577087647E+03    0.77584E-03   -0.11097E-03  7720   0.127E-01    0.647E+01
DAV:  40    -0.744576819906E+03    0.26774E-03   -0.14078E-04 10472   0.514E-02    0.646E+01
DAV:  41    -0.744571722658E+03    0.50972E-02   -0.26605E-03  8240   0.207E-01    0.640E+01
DAV:  42    -0.744565503298E+03    0.62194E-02   -0.30106E-03 10336   0.220E-01    0.623E+01
DAV:  43    -0.744559147311E+03    0.63560E-02   -0.43175E-03  8752   0.266E-01    0.597E+01
DAV:  44    -0.744550587476E+03    0.85598E-02   -0.90175E-03  8480   0.386E-01    0.543E+01
DAV:  45    -0.744535213592E+03    0.15374E-01   -0.15096E-02  9008   0.696E-01    0.441E+01
DAV:  46    -0.744533886410E+03    0.13272E-02   -0.88069E-03  9264   0.441E-01    0.335E+01
DAV:  47    -0.744525140107E+03    0.87463E-02   -0.42040E-02  9096   0.127E+00    0.380E+00
DAV:  48    -0.744525263685E+03   -0.12358E-03   -0.12263E-02 10560   0.572E-01    0.286E+00
DAV:  49    -0.744524845485E+03    0.41820E-03   -0.42154E-03  8744   0.380E-01    0.123E+00
DAV:  50    -0.744524470164E+03    0.37532E-03   -0.29568E-03  9216   0.279E-01    0.540E-01
DAV:  51    -0.744524474008E+03   -0.38433E-05   -0.43118E-04  8824   0.100E-01    0.477E-01
DAV:  52    -0.744524456311E+03    0.17696E-04   -0.25978E-04  9784   0.744E-02    0.171E-01
DAV:  53    -0.744524459525E+03   -0.32139E-05   -0.40946E-05  7408   0.258E-02
   1 F= -.74452446E+03 E0= -.74450223E+03  d E =-.444656E-01

CoRe6Au2, as DFT relaxed it:
R-3m; a 2.762, b 2.762, c 121.066, α 90.0, β 90.0, γ 120.0
Co 6c 0.333 0.667 0.951
Re 6c 0.000 0.000 0.934
Re 6c 0.333 0.667 0.916
Re 6c 0.000 0.000 0.898
Re 6c 0.333 0.667 0.879
Re 6c 0.000 0.000 0.861
Re 6c 0.333 0.667 0.842
Au 6c 0.667 0.333 0.989
Au 6c 0.000 0.000 0.969
Co has 12 neighbours at 2.56–2.76 Å; Re has 12 neighbours at 2.56–2.76 Å; Au has 12 neighbours at 2.69–3.00 Å.

The relaxation of CoRe6Au2 on the coarser k-mesh, printed by the script:
step   energy/eV  volume/Å³  force/(eV/Å)  pressure/GPa  cycles
   1  -870.83128    266.319         0.216         -0.41      39
   2  -870.84958    266.337        0.0327         0.249      24
   3  -870.85007    266.651         0.006         0.026      19

VASP's OSZICAR for CoRe6Au2, on the final 14×14×1 k-mesh:
       N       E                     dE             d eps       ncg     rms          rms(c)
DAV:   1     0.732683601539E+04    0.73268E+04   -0.17261E+05 76880   0.343E+03
DAV:   2     0.547410683563E+03   -0.67794E+04   -0.65468E+04 68330   0.146E+03
DAV:   3    -0.828808628189E+03   -0.13762E+04   -0.12995E+04 76680   0.745E+02
DAV:   4    -0.102308559785E+04   -0.19428E+03   -0.17457E+03 77520   0.275E+02
DAV:   5    -0.105948950684E+04   -0.36404E+02   -0.32885E+02 77520   0.838E+01
DAV:   6    -0.107037259103E+04   -0.10883E+02   -0.10085E+02 77520   0.349E+01    0.249E+02
DAV:   7    -0.933068092243E+03    0.13730E+03   -0.20869E+02 71830   0.185E+02    0.187E+02
DAV:   8    -0.996886154240E+03   -0.63818E+02   -0.46573E+02 72110   0.193E+02    0.354E+02
DAV:   9    -0.964832426208E+03    0.32054E+02   -0.17075E+02 75180   0.662E+01    0.243E+02
DAV:  10    -0.904805273703E+03    0.60027E+02   -0.15899E+02 75350   0.544E+01    0.209E+02
DAV:  11    -0.918442481311E+03   -0.13637E+02   -0.59040E+01 64990   0.430E+01    0.282E+02
DAV:  12    -0.883395456793E+03    0.35047E+02   -0.83401E+01 70360   0.616E+01    0.119E+02
DAV:  13    -0.874501822084E+03    0.88936E+01   -0.86605E+01 71480   0.891E+01    0.296E+01
DAV:  14    -0.870227849654E+03    0.42740E+01   -0.13869E+01 76180   0.437E+01    0.216E+01
DAV:  15    -0.871507531095E+03   -0.12797E+01   -0.78096E+00 62660   0.204E+01    0.480E+01
DAV:  16    -0.874193577913E+03   -0.26860E+01   -0.44841E+00 76250   0.286E+01    0.595E+01
DAV:  17    -0.874555552035E+03   -0.36197E+00   -0.73287E-01 69770   0.528E+00    0.590E+01
DAV:  18    -0.874570550935E+03   -0.14999E-01   -0.15065E-01 76200   0.162E+00    0.582E+01
DAV:  19    -0.875130254320E+03   -0.55970E+00   -0.11865E-01 67780   0.332E+00    0.593E+01
DAV:  20    -0.875038954053E+03    0.91300E-01   -0.38698E-02 75550   0.130E+00    0.580E+01
DAV:  21    -0.873951082036E+03    0.10879E+01   -0.13332E+00 66530   0.122E+01    0.284E+01
DAV:  22    -0.869799736133E+03    0.41513E+01   -0.94274E+00 65200   0.439E+01    0.289E+01
DAV:  23    -0.870156082507E+03   -0.35635E+00   -0.32059E+00 70910   0.190E+01    0.144E+01
DAV:  24    -0.870156388963E+03   -0.30646E-03   -0.37733E-01 75360   0.526E+00    0.152E+01
DAV:  25    -0.870432410564E+03   -0.27602E+00   -0.13491E+00 64760   0.110E+01    0.255E+01
DAV:  26    -0.870274150060E+03    0.15826E+00   -0.92703E-01 72430   0.127E+01    0.157E+01
DAV:  27    -0.870647092136E+03   -0.37294E+00   -0.60150E-01 62880   0.583E+00    0.107E+01
DAV:  28    -0.870458285868E+03    0.18881E+00   -0.36860E-01 75710   0.863E+00    0.681E+00
DAV:  29    -0.870468704415E+03   -0.10419E-01   -0.52776E-01 67880   0.663E+00    0.967E+00
DAV:  30    -0.870482088348E+03   -0.13384E-01   -0.14246E-01 72870   0.216E+00    0.983E+00
DAV:  31    -0.870546729094E+03   -0.64641E-01   -0.54975E-02 68950   0.220E+00    0.106E+01
DAV:  32    -0.870786845890E+03   -0.24012E+00   -0.35081E-01 75280   0.880E+00    0.924E+00
DAV:  33    -0.870769315358E+03    0.17531E-01   -0.28871E-01 66100   0.627E+00    0.459E+00
DAV:  34    -0.870822143230E+03   -0.52828E-01   -0.98832E-02 76430   0.352E+00    0.513E+00
DAV:  35    -0.870850639198E+03   -0.28496E-01   -0.54150E-02 67110   0.228E+00    0.811E+00
DAV:  36    -0.870846038151E+03    0.46010E-02   -0.43321E-02 75350   0.161E+00    0.657E+00
DAV:  37    -0.870846747301E+03   -0.70915E-03   -0.94131E-03 70990   0.149E+00    0.557E+00
DAV:  38    -0.870848958269E+03   -0.22110E-02   -0.57231E-02 73740   0.537E+00    0.449E+00
DAV:  39    -0.870853605399E+03   -0.46471E-02   -0.17067E-02 74680   0.931E-01    0.378E+00
DAV:  40    -0.870859255080E+03   -0.56497E-02   -0.16589E-02 71940   0.248E+00    0.210E+00
DAV:  41    -0.870870357359E+03   -0.11102E-01   -0.17512E-02 72860   0.162E+00    0.330E+00
DAV:  42    -0.870870816486E+03   -0.45913E-03   -0.33708E-02 71860   0.168E+00    0.189E+00
DAV:  43    -0.870874270816E+03   -0.34543E-02   -0.75664E-03 75540   0.867E-01    0.208E+00
DAV:  44    -0.870874117506E+03    0.15331E-03   -0.24753E-03 71290   0.675E-01    0.185E+00
DAV:  45    -0.870873127466E+03    0.99004E-03   -0.81880E-03 69190   0.139E+00    0.196E+00
DAV:  46    -0.870871623208E+03    0.15043E-02   -0.34919E-03 70740   0.337E-01    0.134E+00
DAV:  47    -0.870871463152E+03    0.16006E-03   -0.10024E-03 70170   0.396E-01    0.130E+00
DAV:  48    -0.870871370162E+03    0.92990E-04   -0.51902E-04 64570   0.261E-01    0.978E-01
DAV:  49    -0.870871759852E+03   -0.38969E-03   -0.49309E-04 65050   0.361E-01    0.962E-01
DAV:  50    -0.870871602104E+03    0.15775E-03   -0.44076E-04 62220   0.295E-01    0.782E-01
DAV:  51    -0.870871776713E+03   -0.17461E-03   -0.65415E-04 66170   0.389E-01    0.529E-01
DAV:  52    -0.870871696420E+03    0.80293E-04   -0.13034E-04 47630   0.139E-01    0.454E-01
DAV:  53    -0.870871750209E+03   -0.53789E-04   -0.11557E-04 51750   0.205E-01    0.364E-01
DAV:  54    -0.870871745816E+03    0.43926E-05   -0.33830E-05 38620   0.501E-02
   1 F= -.87087175E+03 E0= -.87084406E+03  d E =-.553724E-01  mag=    -3.4352

Co2Re13Au2, as DFT relaxed it:
R3m; a 2.751, b 2.751, c 113.049, α 90.0, β 90.0, γ 120.0
Co 3a 0.000 0.000 0.185
Co 3a 0.667 0.333 0.247
Re 3a 0.000 0.000 0.148
Re 3a 0.667 0.333 0.284
Re 3a 0.000 0.000 0.109
Re 3a 0.667 0.333 0.324
Re 3a 0.000 0.000 0.069
Re 3a 0.000 0.000 0.030
Re 3a 0.333 0.667 0.168
Re 3a 0.000 0.000 0.265
Re 3a 0.333 0.667 0.129
Re 3a 0.000 0.000 0.304
Re 3a 0.333 0.667 0.089
Re 3a 0.333 0.667 0.010
Re 3a 0.333 0.667 0.050
Au 3a 0.667 0.333 0.205
Au 3a 0.333 0.667 0.228
Co has 12 neighbours at 2.54–2.75 Å; Re has 12 neighbours at 2.54–2.75 Å; Au has 12 neighbours at 2.72–3.02 Å.

The relaxation of Co2Re13Au2 on the coarser k-mesh, printed by the script:
step   energy/eV  volume/Å³  force/(eV/Å)  pressure/GPa  cycles
   1  -825.83771    247.703        0.1582        -1.381      35
   2  -825.85109    246.849        0.0262         0.265      28
   3  -825.85156     247.02        0.0068         0.057      31

VASP's OSZICAR for Co2Re13Au2, on the final 14×14×1 k-mesh:
       N       E                     dE             d eps       ncg     rms          rms(c)
DAV:   1     0.546306508251E+04    0.54631E+04   -0.17058E+05 72770   0.333E+03
DAV:   2    -0.466136787332E+02   -0.55097E+04   -0.52937E+04 67940   0.135E+03
DAV:   3    -0.888252720708E+03   -0.84164E+03   -0.79362E+03 72920   0.585E+02
DAV:   4    -0.992350787412E+03   -0.10410E+03   -0.94286E+02 72960   0.172E+02
DAV:   5    -0.101227443651E+04   -0.19924E+02   -0.18331E+02 72940   0.648E+01
DAV:   6    -0.101832236664E+04   -0.60479E+01   -0.56477E+01 72740   0.289E+01    0.223E+02
DAV:   7    -0.889997746108E+03    0.12832E+03   -0.21100E+02 69770   0.193E+02    0.175E+02
DAV:   8    -0.888628813049E+03    0.13689E+01   -0.27747E+02 65970   0.170E+02    0.207E+02
DAV:   9    -0.837846851978E+03    0.50782E+02   -0.13743E+02 66820   0.808E+01    0.105E+02
DAV:  10    -0.893686904392E+03   -0.55840E+02   -0.18765E+02 70380   0.195E+02    0.129E+02
DAV:  11    -0.831151354309E+03    0.62536E+02   -0.11006E+02 68590   0.599E+01    0.457E+01
DAV:  12    -0.832039228506E+03   -0.88787E+00   -0.37463E+01 69840   0.431E+01    0.362E+01
DAV:  13    -0.828843679742E+03    0.31955E+01   -0.12192E+01 67000   0.222E+01    0.241E+01
DAV:  14    -0.828015481767E+03    0.82820E+00   -0.15549E+00 65970   0.736E+00    0.229E+01
DAV:  15    -0.826596905986E+03    0.14186E+01   -0.13683E+00 67870   0.667E+00    0.202E+01
DAV:  16    -0.827360106195E+03   -0.76320E+00   -0.31508E+00 68370   0.146E+01    0.203E+01
DAV:  17    -0.826689384242E+03    0.67072E+00   -0.19251E+00 66800   0.102E+01    0.187E+01
DAV:  18    -0.826455998123E+03    0.23339E+00   -0.25596E-01 71560   0.403E+00    0.172E+01
DAV:  19    -0.826062770633E+03    0.39323E+00   -0.37522E-01 66460   0.713E+00    0.151E+01
DAV:  20    -0.825532883199E+03    0.52989E+00   -0.20908E+00 68790   0.247E+01    0.981E+00
DAV:  21    -0.824917772329E+03    0.61511E+00   -0.15623E+00 67690   0.183E+01    0.766E+00
DAV:  22    -0.825153703575E+03   -0.23593E+00   -0.27021E-01 69540   0.525E+00    0.747E+00
DAV:  23    -0.825145070046E+03    0.86335E-02   -0.34203E-02 68830   0.108E+00    0.745E+00
DAV:  24    -0.825164841962E+03   -0.19772E-01   -0.13958E-02 70060   0.854E-01    0.758E+00
DAV:  25    -0.825163024678E+03    0.18173E-02   -0.16735E-02 64390   0.161E+00    0.728E+00
DAV:  26    -0.825418211695E+03   -0.25519E+00   -0.16685E-01 64050   0.632E+00    0.640E+00
DAV:  27    -0.825470047249E+03   -0.51836E-01   -0.26052E-02 72320   0.242E+00    0.609E+00
DAV:  28    -0.825730821111E+03   -0.26077E+00   -0.24983E-01 64510   0.934E+00    0.691E+00
DAV:  29    -0.825782842283E+03   -0.52021E-01   -0.14782E-01 72110   0.608E+00    0.592E+00
DAV:  30    -0.825828400559E+03   -0.45558E-01   -0.70399E-02 65850   0.282E+00    0.584E+00
DAV:  31    -0.825857928924E+03   -0.29528E-01   -0.78563E-02 67630   0.467E+00    0.453E+00
DAV:  32    -0.825856801109E+03    0.11278E-02   -0.29178E-02 70690   0.258E+00    0.364E+00
DAV:  33    -0.825857296978E+03   -0.49587E-03   -0.17979E-02 66980   0.208E+00    0.368E+00
DAV:  34    -0.825857828163E+03   -0.53118E-03   -0.42877E-03 69450   0.566E-01    0.336E+00
DAV:  35    -0.825860752577E+03   -0.29244E-02   -0.68297E-03 67630   0.130E+00    0.262E+00
DAV:  36    -0.825861240522E+03   -0.48795E-03   -0.80610E-03 65560   0.739E-01    0.173E+00
DAV:  37    -0.825862945697E+03   -0.17052E-02   -0.17379E-03 71720   0.578E-01    0.169E+00
DAV:  38    -0.825864151937E+03   -0.12062E-02   -0.68397E-04 65620   0.420E-01    0.148E+00
DAV:  39    -0.825867355435E+03   -0.32035E-02   -0.36675E-03 68290   0.113E+00    0.904E-01
DAV:  40    -0.825868129605E+03   -0.77417E-03   -0.90911E-04 68530   0.363E-01    0.755E-01
DAV:  41    -0.825868560345E+03   -0.43074E-03   -0.51870E-04 66270   0.360E-01    0.624E-01
DAV:  42    -0.825869248939E+03   -0.68859E-03   -0.11867E-03 67890   0.405E-01    0.408E-01
DAV:  43    -0.825869434844E+03   -0.18590E-03   -0.51542E-04 64270   0.280E-01    0.314E-01
DAV:  44    -0.825869453167E+03   -0.18323E-04   -0.10853E-04 53000   0.106E-01    0.281E-01
DAV:  45    -0.825869620338E+03   -0.16717E-03   -0.26322E-04 58620   0.414E-01    0.190E-01
DAV:  46    -0.825869672505E+03   -0.52168E-04   -0.68129E-05 43800   0.121E-01    0.168E-01
DAV:  47    -0.825869686685E+03   -0.14179E-04   -0.42403E-05 38530   0.100E-01    0.146E-01
DAV:  48    -0.825869694273E+03   -0.75886E-05   -0.16045E-04 46690   0.183E-01    0.113E-01
DAV:  49    -0.825869697967E+03   -0.36939E-05   -0.26297E-05 36410   0.734E-02
   1 F= -.82586970E+03 E0= -.82584057E+03  d E =-.582596E-01  mag=    -3.1543

Co2Re11Au2, as DFT relaxed it:
R3m; a 2.754, b 2.754, c 99.523, α 90.0, β 90.0, γ 120.0
Co 3a 0.333 0.667 0.109
Co 3a 0.667 0.333 0.040
Re 3a 0.333 0.667 0.331
Re 3a 0.333 0.667 0.152
Re 3a 0.333 0.667 0.196
Re 3a 0.333 0.667 0.286
Re 3a 0.333 0.667 0.241
Re 3a 0.000 0.000 0.129
Re 3a 0.333 0.667 0.020
Re 3a 0.000 0.000 0.174
Re 3a 0.000 0.000 0.308
Re 3a 0.000 0.000 0.264
Re 3a 0.000 0.000 0.219
Au 3a 0.333 0.667 0.062
Au 3a 0.000 0.000 0.087
Co has 12 neighbours at 2.56–2.75 Å; Re has 12 neighbours at 2.56–2.75 Å; Au has 12 neighbours at 2.70–3.02 Å.

The relaxation of Co2Re11Au2 on the coarser k-mesh, printed by the script:
step   energy/eV  volume/Å³  force/(eV/Å)  pressure/GPa  cycles
   1  -718.22835    218.169        0.2371        -0.972      40
   2  -718.24017    217.685        0.0319          0.09      26
   3  -718.23997    217.711        0.0111          0.14      23
   4  -718.23986    217.842        0.0073        -0.062      24

VASP's OSZICAR for Co2Re11Au2, on the final 14×14×1 k-mesh:
DAV:  28    -0.718732470629E+03   -0.25960E+00   -0.55229E-01 58149   0.185E+01    0.713E+01
DAV:  29    -0.718635675326E+03    0.96795E-01   -0.98358E-02 63999   0.437E+00    0.724E+01
DAV:  30    -0.718642081818E+03   -0.64065E-02   -0.31690E-02 58617   0.361E+00    0.725E+01
DAV:  31    -0.718660598819E+03   -0.18517E-01   -0.83056E-03 63108   0.142E+00    0.734E+01
DAV:  32    -0.718693590808E+03   -0.32992E-01   -0.14310E-01 56223   0.889E+00    0.733E+01
DAV:  33    -0.718710988223E+03   -0.17397E-01   -0.25827E-02 62937   0.101E+00    0.732E+01
DAV:  34    -0.718712926781E+03   -0.19386E-02   -0.31255E-03 56826   0.519E-01    0.737E+01
DAV:  35    -0.718738271514E+03   -0.25345E-01   -0.26906E-03 58806   0.931E-01    0.746E+01
DAV:  36    -0.718743167793E+03   -0.48963E-02   -0.24645E-03 58221   0.949E-01    0.755E+01
DAV:  37    -0.718743008662E+03    0.15913E-03   -0.26103E-04 57933   0.890E-02    0.755E+01
DAV:  38    -0.718746169236E+03   -0.31606E-02   -0.84886E-05 32922   0.114E-01    0.756E+01
DAV:  39    -0.718744869565E+03    0.12997E-02   -0.21521E-05 31644   0.497E-02    0.756E+01
DAV:  40    -0.718739260285E+03    0.56093E-02   -0.20633E-04 49284   0.226E-01    0.756E+01
DAV:  41    -0.718722478116E+03    0.16782E-01   -0.99493E-04 57366   0.552E-01    0.746E+01
DAV:  42    -0.718667310875E+03    0.55167E-01   -0.79497E-03 54495   0.935E-01    0.725E+01
DAV:  43    -0.718644314612E+03    0.22996E-01   -0.28557E-03 61857   0.753E-01    0.709E+01
DAV:  44    -0.718579881978E+03    0.64433E-01   -0.99526E-03 54765   0.129E+00    0.671E+01
DAV:  45    -0.718558873657E+03    0.21008E-01   -0.32704E-03 63963   0.563E-01    0.657E+01
DAV:  46    -0.718519297268E+03    0.39576E-01   -0.57846E-03 53847   0.130E+00    0.632E+01
DAV:  47    -0.718516296954E+03    0.30003E-02   -0.10303E-03 61002   0.415E-01    0.629E+01
DAV:  48    -0.718509182069E+03    0.71149E-02   -0.33662E-04 57384   0.204E-01    0.627E+01
DAV:  49    -0.718500831011E+03    0.83511E-02   -0.39636E-04 54477   0.196E-01    0.621E+01
DAV:  50    -0.718500535123E+03    0.29589E-03   -0.75743E-05 41157   0.149E-01    0.620E+01
DAV:  51    -0.718475007809E+03    0.25527E-01   -0.86350E-03 55323   0.128E+00    0.578E+01
DAV:  52    -0.718124678022E+03    0.35033E+00   -0.14285E+00 52299   0.119E+01    0.108E+01
DAV:  53    -0.718151379234E+03   -0.26701E-01   -0.14558E-01 61938   0.241E+00    0.759E+00
DAV:  54    -0.718158984550E+03   -0.76053E-02   -0.21967E-02 59922   0.163E+00    0.733E+00
DAV:  55    -0.718159331891E+03   -0.34734E-03   -0.40174E-03 63450   0.319E-01    0.714E+00
DAV:  56    -0.718186138912E+03   -0.26807E-01   -0.29811E-02 56898   0.295E+00    0.589E+00
DAV:  57    -0.718200066527E+03   -0.13928E-01   -0.18163E-02 61902   0.189E+00    0.474E+00
DAV:  58    -0.718202263492E+03   -0.21970E-02   -0.27852E-03 59976   0.485E-01    0.462E+00
DAV:  59    -0.718202092971E+03    0.17052E-03   -0.92651E-04 60993   0.289E-01    0.471E+00
DAV:  60    -0.718215494224E+03   -0.13401E-01   -0.20755E-02 57501   0.259E+00    0.446E+00
DAV:  61    -0.718219234733E+03   -0.37405E-02   -0.12064E-02 61065   0.143E+00    0.456E+00
DAV:  62    -0.718229691839E+03   -0.10457E-01   -0.46431E-02 57771   0.386E+00    0.379E+00
DAV:  63    -0.718230425456E+03   -0.73362E-03   -0.86828E-03 63963   0.125E+00    0.351E+00
DAV:  64    -0.718229962498E+03    0.46296E-03   -0.82037E-03 57042   0.145E+00    0.333E+00
DAV:  65    -0.718227582094E+03    0.23804E-02   -0.10902E-02 60840   0.183E+00    0.316E+00
DAV:  66    -0.718227954503E+03   -0.37241E-03   -0.36775E-03 59634   0.103E+00    0.286E+00
DAV:  67    -0.718224706643E+03    0.32479E-02   -0.36130E-03 63504   0.101E+00    0.279E+00
DAV:  68    -0.718227614579E+03   -0.29079E-02   -0.27121E-03 58023   0.959E-01    0.260E+00
DAV:  69    -0.718225997493E+03    0.16171E-02   -0.14807E-03 62865   0.556E-01    0.240E+00
DAV:  70    -0.718226923112E+03   -0.92562E-03   -0.13226E-03 57897   0.537E-01    0.206E+00
DAV:  71    -0.718228185272E+03   -0.12622E-02   -0.30760E-03 59112   0.101E+00    0.192E+00
DAV:  72    -0.718228980367E+03   -0.79509E-03   -0.18360E-03 61848   0.677E-01    0.155E+00
DAV:  73    -0.718228918509E+03    0.61857E-04   -0.22731E-04 54288   0.102E-01    0.151E+00
DAV:  74    -0.718228938805E+03   -0.20296E-04   -0.27429E-05 34200   0.551E-02    0.150E+00
DAV:  75    -0.718229851773E+03   -0.91297E-03   -0.20620E-03 60048   0.639E-01    0.114E+00
DAV:  76    -0.718229760748E+03    0.91025E-04   -0.67164E-04 57906   0.343E-01    0.944E-01
DAV:  77    -0.718229615663E+03    0.14509E-03   -0.19788E-04 61830   0.206E-01    0.101E+00
DAV:  78    -0.718229581724E+03    0.33938E-04   -0.67071E-05 49671   0.108E-01    0.106E+00
DAV:  79    -0.718229753073E+03   -0.17135E-03   -0.44459E-04 60390   0.334E-01    0.907E-01
DAV:  80    -0.718229916710E+03   -0.16364E-03   -0.52470E-04 57717   0.229E-01    0.717E-01
DAV:  81    -0.718229962842E+03   -0.46132E-04   -0.41232E-04 59922   0.384E-01    0.724E-01
DAV:  82    -0.718230157394E+03   -0.19455E-03   -0.63663E-04 59778   0.472E-01    0.578E-01
DAV:  83    -0.718230167611E+03   -0.10217E-04   -0.72547E-05 43317   0.719E-02    0.575E-01
DAV:  84    -0.718230202599E+03   -0.34988E-04   -0.81233E-05 41085   0.144E-01    0.522E-01
DAV:  85    -0.718230225679E+03   -0.23080E-04   -0.14318E-04 49617   0.192E-01    0.481E-01
DAV:  86    -0.718230225764E+03   -0.84765E-07   -0.23201E-05 35100   0.661E-02
   1 F= -.71823023E+03 E0= -.71820600E+03  d E =-.484566E-01  mag=    -3.4870

The lowest states of the two searches for Co2Re11Au2, in the potential:
group  atoms  Å³/atom  meV/atom
R3m       15    14.54       0.0
Cm        30    14.54       0.0
P3m1      15    14.55       0.3
Cm        30    14.55       0.5
R3m       15    14.55       1.0
R3m       15    14.55       1.4
R3m       15    14.55       1.4
P3m1      15    14.54       2.5
Cm        15    14.54       2.5
R3m       15    14.55       3.6
R3m       15    14.55       3.7
R3m       15    14.55       4.5

The lowest of them:
R3m; a 2.757, b 2.757, c 99.413, α 90.0, β 90.0, γ 120.0
Co 3a 0.333 0.667 0.224
Co 3a 0.000 0.000 0.294
Re 3a 0.333 0.667 0.003
Re 3a 0.333 0.667 0.182
Re 3a 0.333 0.667 0.137
Re 3a 0.333 0.667 0.047
Re 3a 0.333 0.667 0.092
Re 3a 0.667 0.333 0.204
Re 3a 0.333 0.667 0.313
Re 3a 0.667 0.333 0.159
Re 3a 0.667 0.333 0.025
Re 3a 0.667 0.333 0.070
Re 3a 0.667 0.333 0.115
Au 3a 0.333 0.667 0.271
Au 3a 0.667 0.333 0.246
Co has 12 neighbours at 2.54–2.76 Å; Re has 12 neighbours at 2.54–2.76 Å; Au has 12 neighbours at 2.71–2.97 Å.

The lowest states of the two searches for Co2Re13Au2, in the potential:
group  atoms  Å³/atom  meV/atom
R3m       17    14.57       0.0
P3m1      17    14.56       0.9
R3m       17    14.57       1.9
Cm        17    14.57       2.4
R3m       17    14.57       2.6
R3m       17    14.57       2.7
R3m       17    14.57       3.2
Cm        34    14.57       4.2
P3m1      17    14.57       4.4
R3m       17    14.56       4.6
P3m1      17    14.56       4.9
R3m       17    14.57       5.2

The lowest of them:
R3m; a 2.757, b 2.757, c 112.869, α 90.0, β 90.0, γ 120.0
Co 3a 0.000 0.000 0.186
Co 3a 0.667 0.333 0.247
Re 3a 0.000 0.000 0.148
Re 3a 0.667 0.333 0.284
Re 3a 0.000 0.000 0.109
Re 3a 0.667 0.333 0.324
Re 3a 0.000 0.000 0.069
Re 3a 0.000 0.000 0.030
Re 3a 0.333 0.667 0.168
Re 3a 0.000 0.000 0.265
Re 3a 0.333 0.667 0.129
Re 3a 0.000 0.000 0.304
Re 3a 0.333 0.667 0.089
Re 3a 0.333 0.667 0.010
Re 3a 0.333 0.667 0.050
Au 3a 0.667 0.333 0.205
Au 3a 0.333 0.667 0.227
Co has 12 neighbours at 2.55–2.76 Å; Re has 12 neighbours at 2.55–2.76 Å; Au has 12 neighbours at 2.72–2.98 Å.

The lowest states of the two searches for CoRe6Au2, in the potential:
group  atoms  Å³/atom  meV/atom
R-3m      18    14.80       0.0
Cm        18    14.80       0.5
P3m1      18    14.80       0.8
Cm        18    14.80       1.1
Cm        18    14.80       4.3
Cm        18    14.81       4.6
R3m       18    14.83      26.2
R3m       18    14.84      30.6
R3m       18    14.83      31.6
P3m1      18    14.83      32.6
R3m       18    14.84      32.7
R3m       18    14.84      32.9

The lowest of them:
R-3m; a 2.764, b 2.764, c 120.744, α 90.0, β 90.0, γ 120.0
Co 6c 0.000 0.000 0.284
Re 6c 0.667 0.333 0.268
Re 6c 0.000 0.000 0.250
Re 6c 0.667 0.333 0.231
Re 6c 0.000 0.000 0.213
Re 6c 0.667 0.333 0.194
Re 6c 0.000 0.000 0.176
Au 6c 0.333 0.667 0.323
Au 6c 0.667 0.333 0.302
Co has 12 neighbours at 2.55–2.76 Å; Re has 12 neighbours at 2.55–2.76 Å; Au has 12 neighbours at 2.71–2.95 Å.

The lowest states of the two searches for CoRe5Au2, in the potential:
group  atoms  Å³/atom  meV/atom
R3m       24    14.80       0.0
Cm        24    14.80       1.4
R3m       24    14.80       3.9
Cm        24    14.80       4.4
Cm        24    14.80       4.6
P3m1      24    14.80       5.7
Cm        16    14.81      18.3
P1        32    14.80      20.8
P1        32    14.79      21.6
P1        32    14.79      23.6
P1        32    14.79      24.1
Cm        16    14.77      26.3

The lowest of them:
Cm; a 4.792, b 2.767, c 53.622, α 90.0, β 91.7, γ 90.0
Co 2a 0.158 0.500 0.566
Co 2a 0.182 0.500 0.639
Co 2a 0.113 0.000 0.931
Re 2a 0.048 0.500 0.232
Re 2a 0.228 0.000 0.274
Re 2a 0.075 0.500 0.315
Re 2a 0.201 0.000 0.191
Re 2a 0.174 0.000 0.109
Re 2a 0.020 0.500 0.149
Re 2a 0.255 0.000 0.357
Re 2a 0.337 0.000 0.603
Re 2a 0.102 0.500 0.398
Re 2a 0.283 0.000 0.441
Re 2a 0.129 0.500 0.480
Re 2a 0.267 0.500 0.894
Re 2a 0.087 0.000 0.853
Re 2a 0.059 0.000 0.771
Re 2a 0.239 0.500 0.811
Au 2a 0.143 0.000 0.019
Au 2a 0.493 0.000 0.065
Au 2a 0.311 0.000 0.525
Au 2a 0.363 0.000 0.680
Au 2a 0.293 0.500 0.972
Au 2a 0.211 0.500 0.727
Co has 6 or 12 neighbours at 2.53–2.77 Å; Re has 12 neighbours at 2.53–2.88 Å; Au has 12 neighbours at 2.71–2.97 Å.

The lowest states of the two searches for CoRe4Au, in the potential:
group  atoms  Å³/atom  meV/atom
Pm        24    14.32       0.0
Pm        24    14.37       1.3
Pm        24    14.46       3.6
Pm        24    14.33       3.9
Pm        24    14.36       4.1
Pm        24    14.36       4.4
Pma2      12    14.36      26.6
Pm        24    14.27      26.9
Pm        24    14.27      27.7
Pm        24    14.32      28.4
Pm        12    14.29      29.0
P21/m     24    14.27      30.1

The lowest of them:
Pm; a 4.714, b 4.356, c 16.736, α 90.0, β 90.1, γ 90.0
Co 1a 0.177 0.000 0.001
Co 1a 0.180 0.000 0.159
Co 1b 0.834 0.500 0.838
Co 1a 0.171 0.000 0.677
Re 1b 0.331 0.500 0.079
Re 1b 0.843 0.500 0.163
Re 1a 0.669 0.000 0.236
Re 1b 0.337 0.500 0.235
Re 1b 0.840 0.500 0.518
Re 1a 0.666 0.000 0.080
Re 1b 0.329 0.500 0.597
Re 1a 0.672 0.000 0.919
Re 1b 0.839 0.500 0.680
Re 1a 0.168 0.000 0.839
Re 1a 0.670 0.000 0.758
Re 1b 0.332 0.500 0.758
Re 1a 0.167 0.000 0.519
Re 1b 0.843 0.500 0.997
Re 1b 0.335 0.500 0.918
Re 1a 0.676 0.000 0.597
Au 1a 0.685 0.000 0.425
Au 1a 0.186 0.000 0.327
Au 1b 0.319 0.500 0.425
Au 1b 0.820 0.500 0.331
Co has 12 neighbours at 2.63–2.80 Å; Re has 11 or 12 neighbours at 2.61–2.91 Å; Au has 12 neighbours at 2.73–3.22 Å.

The lowest states of the two searches for Re6Au, in the potential:
group  atoms  Å³/atom  meV/atom
P-3m1     14    14.97       0.0
P3m1      14    14.98       3.5
P3m1      14    14.97       4.3
R-3m      14    14.99       6.6
R3m       14    14.98       7.0
P3m1      14    14.98       7.5
Cmcm      14    14.88      32.5
P21/m     28    14.81      33.4
P21/m     28    14.81      33.5
P21/m     28    14.84      34.1
Pm        28    14.84      37.2
Pm        28    14.90      39.1

The lowest of them:
P-3m1; a 2.771, b 2.771, c 31.539, α 90.0, β 90.0, γ 120.0
Re 2d 0.667 0.333 0.885
Re 2d 0.333 0.667 0.818
Re 2d 0.667 0.333 0.746
Re 2d 0.333 0.667 0.677
Re 2d 0.667 0.333 0.605
Re 2d 0.333 0.667 0.536
Au 2d 0.667 0.333 0.039
Re has 12 neighbours at 2.66–2.86 Å; Au has 12 neighbours at 2.77–2.94 Å.
